# A search for the voltage window for Sr3CoCl8: Sr6Eu3Mn2CoCl24

Its self-consistent runs, the preliminary ones and those for corrections included. Energies and band edges depend on the program, functional, cutoff and k-points. VASP's pressures are less well converged than its energies
| Program | Functional | Cutoff (eV) | Cell | Å³/atom | k-points | Energy (eV) | Pressure (GPa) | Largest force (eV/Å) |
| --- | --- | --- | --- | --- | --- | --- | --- | --- |
| VASP | r2scan+rvv10 (spin) | 500 | Co1Cl2 | 23.249 | 10 | −28.51594 |  | 0.0247 |
| VASP | r2scan+rvv10 (spin) | 600 | Co1Cl2 | 20.544 | 8 | −28.60235 | 0.002 | 0.0051 |
| VASP | r2scan+rvv10 (spin) | 600 | Co1Cl2 | 20.517 | 8 | −28.60226 | −0.022 | 0.0005 |
| VASP | r2scan+rvv10 | 500 | Co1Cl2 | 20.517 | 10 | −27.00722 |  | 0.7660 |
| VASP | r2scan+rvv10 (spin) | 500 | Co1Cl2 | 20.517 | 10 | −28.55976 |  | 0.0033 |
| VASP | r2scan+rvv10 (spin) | 500 | Co2Cl4 | 20.517 | 13 | −57.09519 |  | 0.0147 |
| VASP | r2scan+rvv10 (spin) | 500 | Co2Cl4 | 20.517 | 8 | −57.12405 |  | 0.0086 |
| VASP | r2scan+rvv10 (spin) | 500 | Co1Cl2 | 20.517 | 16 | −28.55953 |  | 0.0035 |
| VASP | r2scan+rvv10 (spin) | 500 | Co2Cl4 | 20.517 | 21 | −57.09779 |  | 0.0130 |
| VASP | r2scan+rvv10 (spin) | 500 | Co1Cl2 | 20.517 | 20 | −28.55965 |  | 0.0035 |
| VASP | r2scan+rvv10 (spin) | 600 | Co1Cl2 | 20.517 | 42 | −28.60208 | −0.000 | 0.0001 |
| VASP | r2scan+rvv10 (spin) | 600 | Co2Cl4 | 20.517 | 21 | −57.20814 | −0.030 | 0.0043 |
| VASP | r2scan+rvv10 (spin) | 500 | Co1Cl2 | 23.249 | 35 | −28.51585 |  | 0.0248 |
| VASP | r2scan+rvv10 (spin) | 500 | Co2Cl4 | 23.249 | 46 | −57.00877 |  | 0.0077 |
| VASP | r2scan+rvv10 (spin) | 500 | Sr1Cl2 | 28.430 | 8 | −39.74294 |  | 0.0000 |
| VASP | r2scan+rvv10 | 600 | Sr1Cl2 | 27.998 | 8 | −39.74831 | −0.010 | 0.0000 |
| VASP | r2scan+rvv10 | 600 | Sr1Cl2 | 27.998 | 16 | −39.74834 | 0.054 | 0.0000 |
| VASP | r2scan+rvv10 (spin) | 500 | Co1Cl2 | 22.325 | 12 | −28.53237 |  | 0.0462 |
| VASP | r2scan+rvv10 (spin) | 600 | Co1Cl2 | 20.352 | 12 | −28.60123 | −0.015 | 0.0052 |
| VASP | r2scan+rvv10 (spin) | 600 | Co1Cl2 | 20.475 | 12 | −28.60150 | −0.113 | 0.0022 |
| VASP | r2scan+rvv10 | 500 | Co1Cl2 | 20.475 | 17 | −27.03101 |  | 0.8082 |
| VASP | r2scan+rvv10 (spin) | 500 | Co1Cl2 | 20.475 | 17 | −28.56032 |  | 0.0028 |
| VASP | r2scan+rvv10 (spin) | 500 | Co2Cl4 | 20.475 | 25 | −57.09953 |  | 0.0165 |
| VASP | r2scan+rvv10 (spin) | 500 | Co1Cl2 | 20.475 | 24 | −28.56140 |  | 0.0025 |
| VASP | r2scan+rvv10 (spin) | 500 | Co2Cl4 | 20.475 | 10 | −57.12507 |  | 0.0075 |
| VASP | r2scan+rvv10 (spin) | 500 | Co2Cl4 | 20.475 | 28 | −57.10002 |  | 0.0151 |
| VASP | r2scan+rvv10 (spin) | 600 | Co1Cl2 | 20.475 | 56 | −28.60270 | −0.025 | 0.0029 |
| VASP | r2scan+rvv10 (spin) | 500 | Sr10Cl20 | 27.607 | 5 | −397.52460 |  | 0.0449 |
| VASP | r2scan+rvv10 | 600 | Sr10Cl20 | 26.909 | 3 | −397.60435 | 0.050 | 0.0081 |
| VASP | r2scan+rvv10 | 600 | Sr10Cl20 | 26.909 | 8 | −397.60820 | 0.094 | 0.0077 |
| VASP | r2scan+rvv10 (spin) | 500 | Sr4Cl8 | 25.865 | 9 | −159.07157 |  | 0.0276 |
| VASP | r2scan+rvv10 | 600 | Sr4Cl8 | 25.288 | 6 | −159.10204 | 0.019 | 0.0057 |
| VASP | r2scan+rvv10 | 600 | Sr4Cl8 | 25.288 | 20 | −159.10289 | 0.094 | 0.0059 |
| VASP | r2scan+rvv10 (spin) | 500 | Li1Cl1 | 16.998 | 10 | −14.03082 |  | 0.0000 |
| VASP | r2scan+rvv10 | 600 | Li1Cl1 | 16.451 | 10 | −14.03993 | −0.006 | 0.0000 |
| VASP | r2scan+rvv10 | 600 | Li1Cl1 | 16.451 | 35 | −14.04104 | 0.012 | 0.0000 |
| VASP | r2scan+rvv10 (spin) | 500 | Li6Co1Cl8 | 18.168 | 3 | −112.13123 |  | 0.0940 |
| VASP | r2scan+rvv10 (spin) | 600 | Li6Co1Cl8 | 17.338 | 4 | −112.26735 | 0.060 | 0.0091 |
| VASP | r2scan+rvv10 | 500 | Li6Co1Cl8 | 17.338 | 8 | −111.20371 |  | 0.4382 |
| VASP | r2scan+rvv10 (spin) | 500 | Li6Co1Cl8 | 17.338 | 8 | −112.19431 |  | 0.0101 |
| VASP | r2scan+rvv10 (spin) | 500 | Li12Co2Cl16 | 17.338 | 10 | −225.26007 |  | 0.1622 |
| VASP | r2scan+rvv10 (spin) | 500 | Li6Co1Cl8 | 17.335 | 13 | −112.62896 |  | 0.0762 |
| VASP | r2scan+rvv10 (spin) | 500 | Li6Co1Cl8 | 17.335 | 13 | −112.27429 |  | 0.0334 |
| VASP | r2scan+rvv10 (spin) | 500 | Li6Co1Cl8 | 17.335 | 13 | −112.72141 |  | 0.1010 |
| VASP | r2scan+rvv10 (spin) | 500 | Li6Co1Cl8 | 17.335 | 13 | −112.28173 |  | 0.0462 |
| VASP | r2scan+rvv10 (spin) | 600 | Li6Co1Cl8 | 17.366 | 4 | −112.37513 | 0.017 | 0.0097 |
| VASP | r2scan+rvv10 (spin) | 600 | Li6Co1Cl8 | 17.418 | 6 | −112.82221 | −0.011 | 0.0038 |
| VASP | r2scan+rvv10 (spin) | 500 | Li6Co1Cl8 | 17.418 | 10 | −112.29561 |  | 0.0556 |
| VASP | r2scan+rvv10 (spin) | 500 | Li12Co2Cl16 | 17.418 | 5 | −224.58884 |  | 0.0563 |
| VASP | r2scan+rvv10 (spin) | 500 | Li2Co1Cl4 | 18.753 | 12 | −56.43478 |  | 0.0890 |
| VASP | r2scan+rvv10 (spin) | 600 | Li2Co1Cl4 | 18.321 | 11 | −56.51654 | 0.125 | 0.0153 |
| VASP | r2scan+rvv10 (spin) | 600 | Li2Co1Cl4 | 18.380 | 14 | −56.51680 | −0.029 | 0.0019 |
| VASP | r2scan+rvv10 (spin) | 600 | Li2Co1Cl4 | 18.380 | 44 | −56.51699 | 0.072 | 0.0020 |
| VASP | r2scan+rvv10 | 500 | Li2Co1Cl4 | 18.380 | 21 | −55.03039 |  | 0.7153 |
| VASP | r2scan+rvv10 (spin) | 500 | Li2Co1Cl4 | 18.380 | 21 | −56.46390 |  | 0.0020 |
| VASP | r2scan+rvv10 (spin) | 500 | Li4Co2Cl8 | 18.380 | 13 | −112.94317 |  | 0.0199 |
| VASP | r2scan+rvv10 (spin) | 500 | Li2Co1Cl4 | 18.380 | 24 | −56.46421 |  | 0.0020 |
| VASP | r2scan+rvv10 (spin) | 500 | Li4Co2Cl8 | 18.380 | 18 | −113.19996 |  | 0.0688 |
| VASP | r2scan+rvv10 (spin) | 500 | Li4Co2Cl8 | 18.380 | 15 | −112.93339 |  | 0.0026 |
| VASP | r2scan+rvv10 (spin) | 600 | Li4Co2Cl8 | 18.350 | 6 | −113.03639 | −0.000 | 0.0039 |
